# A search for hops corrected by DFT for F1-1: Mg5Zn4O2F14

Its self-consistent runs
| Program | Functional | Cutoff (eV) | Cell | Å³/atom | k-points | Energy (eV) | Pressure (GPa) | Largest force (eV/Å) |
| --- | --- | --- | --- | --- | --- | --- | --- | --- |
| VASP | r2scan+rvv10 (charge +2) | 600 | Mg20Zn16O7F56 | 11.256 | 1 | −730.93996 | −3.892 | 1.7740 |
| VASP | r2scan+rvv10 (charge +2) | 600 | Mg20Zn16O7F56 | 11.256 | 1 | −732.08469 | −3.458 | 1.7520 |
| VASP | r2scan+rvv10 (charge +2) | 600 | Mg20Zn16O7F56 | 11.256 | 1 | −733.31307 | −2.736 | 1.3503 |
| VASP | r2scan+rvv10 (charge +2) | 600 | Mg20Zn16O7F56 | 11.256 | 1 | −733.84233 | −2.275 | 1.0427 |
| VASP | r2scan+rvv10 (charge +2) | 600 | Mg20Zn16O7F56 | 11.256 | 1 | −734.25572 | −1.980 | 0.6903 |
| VASP | r2scan+rvv10 (charge +2) | 600 | Mg20Zn16O7F56 | 11.256 | 1 | −734.59934 | −1.758 | 0.4264 |
| VASP | r2scan+rvv10 (charge +2) | 600 | Mg20Zn16O7F56 | 11.256 | 1 | −734.69687 | −1.696 | 0.8237 |
| VASP | r2scan+rvv10 (charge +2) | 600 | Mg20Zn16O7F56 | 11.256 | 1 | −734.74734 | −1.610 | 0.4850 |
| VASP | r2scan+rvv10 (charge +2) | 600 | Mg20Zn16O7F56 | 11.256 | 1 | −734.78932 | −1.706 | 0.5386 |
| VASP | r2scan+rvv10 (charge +2) | 600 | Mg20Zn16O7F56 | 11.256 | 1 | −734.80585 | −1.668 | 0.2246 |
| VASP | r2scan+rvv10 (charge +2) | 600 | Mg20Zn16O7F56 | 11.256 | 1 | −730.80003 | −3.837 | 1.7274 |
| VASP | r2scan+rvv10 (charge +2) | 600 | Mg20Zn16O7F56 | 11.256 | 1 | −732.02669 | −3.432 | 1.6856 |
| VASP | r2scan+rvv10 (charge +2) | 600 | Mg20Zn16O7F56 | 11.256 | 1 | −733.30338 | −2.719 | 1.3988 |
| VASP | r2scan+rvv10 (charge +2) | 600 | Mg20Zn16O7F56 | 11.256 | 1 | −733.84674 | −2.157 | 1.0375 |
| VASP | r2scan+rvv10 (charge +2) | 600 | Mg20Zn16O7F56 | 11.256 | 1 | −734.23460 | −1.775 | 0.5942 |
| VASP | r2scan+rvv10 (charge +2) | 600 | Mg20Zn16O7F56 | 11.256 | 1 | −734.48937 | −1.416 | 0.6316 |
| VASP | r2scan+rvv10 (charge +2) | 600 | Mg20Zn16O7F56 | 11.256 | 1 | −734.56615 | −1.417 | 0.6037 |
| VASP | r2scan+rvv10 (charge +2) | 600 | Mg20Zn16O7F56 | 11.256 | 1 | −734.59992 | −1.410 | 0.2787 |
| VASP | r2scan+rvv10 (charge +2) | 600 | Mg20Zn16O7F56 | 11.256 | 1 | −734.58713 | −1.456 | 0.4980 |
| VASP | r2scan+rvv10 (charge +2) | 600 | Mg20Zn16O7F56 | 11.256 | 1 | −734.61389 | −1.437 | 0.1637 |
| VASP | r2scan+rvv10 (charge +2) | 600 | Mg20Zn16O7F56 | 11.256 | 1 | −730.35355 | −3.280 | 2.0112 |
| VASP | r2scan+rvv10 (charge +2) | 600 | Mg20Zn16O7F56 | 11.256 | 1 | −731.77536 | −2.622 | 1.5982 |
| VASP | r2scan+rvv10 (charge +2) | 600 | Mg20Zn16O7F56 | 11.256 | 1 | −732.37181 | −2.322 | 1.1609 |
| VASP | r2scan+rvv10 (charge +2) | 600 | Mg20Zn16O7F56 | 11.256 | 1 | −732.55893 | −1.973 | 0.8353 |
| VASP | r2scan+rvv10 (charge +2) | 600 | Mg20Zn16O7F56 | 11.256 | 1 | −732.75159 | −1.720 | 0.4857 |
| VASP | r2scan+rvv10 (charge +2) | 600 | Mg20Zn16O7F56 | 11.256 | 1 | −732.90680 | −1.487 | 0.7255 |
| VASP | r2scan+rvv10 (charge +2) | 600 | Mg20Zn16O7F56 | 11.256 | 1 | −733.01774 | −1.364 | 0.8749 |
| VASP | r2scan+rvv10 (charge +2) | 600 | Mg20Zn16O7F56 | 11.256 | 1 | −733.26140 | −1.306 | 0.9703 |
| VASP | r2scan+rvv10 (charge +2) | 600 | Mg20Zn16O7F56 | 11.256 | 1 | −733.38253 | −1.198 | 1.6961 |
| VASP | r2scan+rvv10 (charge +2) | 600 | Mg20Zn16O7F56 | 11.256 | 1 | −732.84053 | −1.148 | 2.0195 |
| VASP | r2scan+rvv10 (charge +2) | 600 | Mg20Zn16O7F56 | 11.256 | 1 | −732.75938 | −1.300 | 1.4608 |
